# Excerpts of the magnetic runs: NaFeCuO2 (part 5 of 5)

These runs are our DFT code's, and start from VASP's structure. Unless another functional is named they are based on r²SCAN, with a Hubbard U where the polymorph has one.

The nominal charges in NaFeCuO2 are Na +1, Fe +2, Cu +1 and O -2.



On the structure relaxed in HSE06+D4, polymorph S6 (60 atoms, Pm, 11.801 Å³ an atom). The gaps are between the points of a coarse k-mesh, and so are upper limits
method and order        E (eV)         gap (eV)  net moment (μB)  moments (μB)
HSE06+D4, lowest order  -164714.57242  0.0       59.5             O |m| 0.28 to 0.33 Fe |m| 4.01 to 4.04

The lowest order's own cell after that relaxation, and its moments over 0.3 μB, polymorph S6
a =   0.0000  -3.0129   0.0000  (Å; length 3.013)
b = -15.5662   0.0000   0.0499  (Å; length 15.566)
c =   5.4743   0.0000 -15.1149  (Å; length 16.076)
element  fractional position   moment (μB)
O        0.4994 0.6647 0.9744  +0.33
O        0.9994 0.0225 0.1909  +0.32
O        0.4994 0.0100 0.3260  +0.31
O        0.9994 0.8337 0.9812  +0.32
O        0.9994 0.6837 0.1858  +0.31
O        0.4994 0.8443 0.8412  +0.31
O        0.9994 0.4993 0.9720  +0.32
O        0.4994 0.8504 0.1848  +0.31
O        0.9994 0.1716 0.9834  +0.32
O        0.4994 0.5191 0.1870  +0.32
O        0.9994 0.5148 0.3291  +0.32
O        0.4994 0.1715 0.8402  +0.32
O        0.4994 0.3355 0.9759  +0.32
O        0.4994 0.1889 0.1944  +0.32
O        0.4994 0.0041 0.9866  +0.32
O        0.9994 0.3524 0.1906  +0.32
O        0.4994 0.3508 0.3366  +0.33
O        0.9994 0.0082 0.8449  +0.34
Fe       0.9994 0.5852 0.9028  +4.03
Fe       0.9994 0.9333 0.2581  +4.01
Fe       0.4994 0.7559 0.9096  +4.04
Fe       0.9994 0.5994 0.2577  +4.04
Fe       0.9994 0.9253 0.9152  +4.01
Fe       0.4994 0.7663 0.2576  +4.02
Fe       0.4994 0.0895 0.9129  +4.03
Fe       0.4994 0.4326 0.2627  +4.04
Fe       0.9994 0.2520 0.9062  +4.03
Fe       0.4994 0.1028 0.2661  +4.01
Fe       0.4994 0.4172 0.9018  +4.03
Fe       0.9994 0.2690 0.2658  +4.04

Starting structure, polymorph S8, as r²SCAN+rVV10 relaxed it
atoms  volume (Å³ an atom)
60     11.691

Our DFT code, linear response in r²SCAN+U, polymorph S8, in a first state, with U in = Fe 4.0 eV, cell repeated 1×1×1
Crystal: 60 atoms, lattice volume = 701.468 Å³
Fe (atom 36 and its equivalents): n₀ = 5.8448, χ₀ = -0.4920 eV⁻¹, χ = -0.1159 eV⁻¹, U = 6.600 eV
Fe (atom 37 and its equivalents): n₀ = 5.7504, χ₀ = -0.2084 eV⁻¹, χ = -0.1103 eV⁻¹, U = 4.263 eV
Fe (atom 38 and its equivalents): n₀ = 5.7387, χ₀ = -0.1974 eV⁻¹, χ = -0.1098 eV⁻¹, U = 4.037 eV
Fe (atom 39 and its equivalents): n₀ = 5.8663, χ₀ = -0.2789 eV⁻¹, χ = -0.1160 eV⁻¹, U = 5.031 eV
Fe (atom 40 and its equivalents): n₀ = 5.7421, χ₀ = -0.1775 eV⁻¹, χ = -0.1058 eV⁻¹, U = 3.819 eV
Fe (atom 41 and its equivalents): n₀ = 5.7590, χ₀ = -0.2260 eV⁻¹, χ = -0.1138 eV⁻¹, U = 4.362 eV
Fe (atom 42 and its equivalents): n₀ = 5.7411, χ₀ = -0.1844 eV⁻¹, χ = -0.1069 eV⁻¹, U = 3.931 eV
Fe (atom 43 and its equivalents): n₀ = 5.7431, χ₀ = -0.2017 eV⁻¹, χ = -0.1107 eV⁻¹, U = 4.078 eV
(the other sites' lines are left out, though they count in each element's mean)

Our DFT code, linear response in r²SCAN+U, polymorph S8, in the lowest state of the search below, with U in = Fe 4.4 eV, cell repeated 1×1×1
Crystal: 60 atoms, lattice volume = 701.468 Å³
Fe (atom 36 and its equivalents): n₀ = 5.7490, χ₀ = -0.5261 eV⁻¹, χ = -0.1381 eV⁻¹, U = 5.364 eV
Fe (atom 37 and its equivalents): n₀ = 5.7395, χ₀ = -0.2059 eV⁻¹, χ = -0.1084 eV⁻¹, U = 4.363 eV
Fe (atom 38 and its equivalents): n₀ = 5.7280, χ₀ = -0.3476 eV⁻¹, χ = -0.1134 eV⁻¹, U = 5.925 eV
Fe (atom 39 and its equivalents): n₀ = 5.7629, χ₀ = -0.4844 eV⁻¹, χ = -0.1326 eV⁻¹, U = 5.494 eV
Fe (atom 40 and its equivalents): n₀ = 5.7311, χ₀ = -0.1796 eV⁻¹, χ = -0.1058 eV⁻¹, U = 3.884 eV
Fe (atom 41 and its equivalents): n₀ = 5.7552, χ₀ = -0.2640 eV⁻¹, χ = -0.1146 eV⁻¹, U = 4.931 eV
Fe (atom 42 and its equivalents): n₀ = 5.7291, χ₀ = -0.1858 eV⁻¹, χ = -0.1057 eV⁻¹, U = 4.079 eV
Fe (atom 43 and its equivalents): n₀ = 5.7897, χ₀ = -0.5891 eV⁻¹, χ = -0.1483 eV⁻¹, U = 5.058 eV
(the other sites' lines are left out, though they count in each element's mean)



Occupation-matrix control in r²SCAN+U, polymorph S8, Fe with 6 electrons: 9 of 9 starts converged (the shell has 5 high-spin fillings), and the lowest 9 are listed. Heights are counted from the state that the search began with, which lies below them all
start                         above lowest (eV an ion)  gap (eV)  moments (μB)
↑ z2 xz yz x2-y2 xy, ↓ x2-y2  0.0039                    0.00      O |m| 0.24 to 0.31 Fe |m| 3.94 to 4.05
↑ z2 xz yz x2-y2 xy, ↓ z2     0.0062                    0.00      O |m| 0.24 to 0.31 Fe |m| 4.00 to 4.05
↑ z2 xz yz x2-y2 xy, ↓ xy     0.6861                    0.00      O |m| 0.02 to 0.29 Fe |m| 3.00 to 4.06
↑ z2 xz yz x2-y2 xy, ↓ yz     0.8385                    0.00      O |m| 0.06 to 0.19 Fe |m| 3.00 to 3.19
↑ z2 xz yz x2-y2 xy, ↓ xz     0.8390                    0.00      O |m| 0.06 to 0.19 Fe |m| 3.00 to 3.20
↑ z2 xz yz xy, ↓ xz xy        1.3415                    0.00      O |m| 0.07 to 0.14 Fe |m| 1.03 to 1.51
↑ z2 xz yz xy, ↓ yz xy        1.3417                    0.00      O |m| 0.07 to 0.14 Fe |m| 1.03 to 1.51
↑ xz yz xy, ↓ xz yz xy        1.3419                    0.00      O |m| 0.07 to 0.14 Fe |m| 1.03 to 1.50
↑ z2 xz xy, ↓ z2 xz xy        1.3548                    0.00      O |m| 0.03 to 0.11 Fe |m| 0.18 to 1.38

Our DFT code, U-ramping in r²SCAN+U, polymorph S8 (some columns)
ramp step   1: up U = 0.0000 eV  F+E_penalty+E_count = -164925.26482757 eV  (n_scf = 55, accepted)
ramp step   2: up U = 0.2500 eV  F+E_penalty+E_count = -164924.15505061 eV  (n_scf = 29, accepted)
ramp step   3: up U = 0.5000 eV  F+E_penalty+E_count = -164923.05630789 eV  (n_scf = 29, accepted)
ramp step   4: up U = 1.0000 eV  F+E_penalty+E_count = -164920.89128412 eV  (n_scf = 33, accepted)
ramp step   5: up U = 1.5000 eV  F+E_penalty+E_count = -164918.77045311 eV  (n_scf = 33, accepted)
ramp step   6: up U = 2.2500 eV  F+E_penalty+E_count = -164915.67488270 eV  (n_scf = 31, accepted)
ramp step   7: up U = 3.0000 eV  F+E_penalty+E_count = -164912.68053932 eV  (n_scf = 25, accepted)
ramp step   8: up U = 3.7500 eV  F+E_penalty+E_count = -164909.78057235 eV  (n_scf = 23, accepted)
ramp step   9: up U = 4.4000 eV  F+E_penalty+E_count = -164907.33819525 eV  (n_scf = 21, accepted)

The routes to the ground state at that U, polymorph S8. Each is named for its start, which the run is free to leave. The fillings tried have the nominal charge's count of electrons, or one within an electron of it. Where none of them beat the state that the search began with, an element's lowest filling is that state's
route                          E (eV)         gap (eV)  moments (μB)
lowest of all                  -164907.33346  0.0       O |m| 0.23 to 0.31 Fe |m| 3.92 to 4.05
each element's lowest filling  -164907.31052  0.0       O |m| 0.23 to 0.31 Fe |m| 3.92 to 4.06
Our code's search              -164907.33346  0.0       O |m| 0.23 to 0.31 Fe |m| 3.92 to 4.05
U-ramping                      -164907.33346  0.0       O |m| 0.23 to 0.31 Fe |m| 3.92 to 4.05

The state that goes on, after relaxation of the cell and atoms in r²SCAN+U+D4, polymorph S8
state      atoms  volume (Å³ an atom)  space group  E (eV)         gap (eV)  moments (μB)
filling 1  60     11.946               Cm           -164912.55616  0.0       O |m| 0.16 to 0.31 Fe |m| 3.51 to 4.06

The primitive cell to which the supercells and wavevectors below refer, and its spins, polymorph S8
a =   0.0001  -3.0160  -0.0000  (Å; length 3.016)
b = -15.4085   1.5087   0.0976  (Å; length 15.483)
c =   3.7513  -0.0002 -15.4471  (Å; length 15.896)
element  fractional position   moment (μB)
Fe       0.9429 0.8871 0.6046  +4.06
Fe       0.1203 0.2418 0.9083  +4.03
Fe       0.4451 0.8914 0.7735  +4.06
Fe       0.1235 0.2489 0.5782  +3.51
Fe       0.9498 0.9005 0.9429  +4.04
Fe       0.6219 0.2449 0.7416  +4.04
Fe       0.4505 0.9026 0.1086  +4.05
Fe       0.6274 0.2560 0.4184  +3.97
Fe       0.9478 0.8966 0.2724  +4.05
Fe       0.6234 0.2480 0.0757  +4.04
Fe       0.4445 0.8901 0.4381  +4.05
Fe       0.1294 0.2601 0.2459  +4.04

Collinear spin orders in r²SCAN+U, polymorph S8: the lowest 14 of 34, each against parallel spins in its own supercell (rows of the matrix on the primitive cell)
supercell    spins                     above parallel (meV a primitive cell)  gap (eV)
100/020/001  ddududdddddddddddddddddd  7.618                                  0.00
100/020/001  ddudududdddddddddddddddd  9.397                                  0.00
100/020/001  ddddududdddddddddddddddd  9.433                                  0.00
100/020/001  ddddddududdddddddddddddd  18.430                                 0.00
100/010/001  udududududud              23.278                                 0.00
100/010/001  udududuuudud              24.098                                 0.00
100/010/001  udddddddudud              35.678                                 0.00
100/010/001  uuuududdddud              36.116                                 0.00
100/011/002  dddddddddudduduududuuduu  39.764                                 0.00
100/010/001  uudddudduuud              40.969                                 0.00
100/010/001  ududddduduuu              44.316                                 0.00
100/010/001  uuuududdduuu              44.559                                 0.00
100/010/001  udduddduuduu              47.964                                 0.00
100/010/001  uuududduduud              58.851                                 0.00

The order that is called the lowest from here on, polymorph S8
uuuuuuuuuuuu in 100/010/001

Orders of polymorph S8 that are left out of that ranking and of the fit
supercell    spins                     above parallel (meV a primitive cell)  why
200/010/001  dududdddddddudududuuduuu  123.170                                A shell's filling changed, in it or in its cell's parallel start.
200/010/001  uudduuuuuuuddduududddudu  139.591                                A shell's filling changed, in it or in its cell's parallel start.

Heisenberg fit, E = −Σ J s·s′ over pairs of unit spins within 10.0 Å, polymorph S8: 34 orders, rms energy 92.452 meV, rms miss of an order that is left out 7.711 meV
pair   distance (Å)  pairs a cell  J (meV)         error (meV)
Fe–Fe  2.98–3.14     36            4.341           0.147
Fe–Fe  5.18–5.33     35            -0.624          0.170
Fe–Fe  5.42–5.62     10            -0.461          0.240
Fe–Fe  5.62–5.72     9             -0.101          0.245
Fe–Fe  6.00–6.13     34            -0.678          0.106
Fe–Fe  6.20–6.40     14            -0.416          0.187
Fe–Fe  6.44–6.47     6             0.489           0.245
Fe–Fe  6.91–7.11     32            0.411           0.106
Fe–Fe  7.18–7.25     4             not determined
Fe–Fe  7.95–8.15     76            0.038           0.057
Fe–Fe  8.19–8.38     30            not determined
Fe–Fe  8.41–8.41     2             not determined
Fe–Fe  8.76–8.89     17            not determined
Fe–Fe  9.02–9.22     39            not determined
Fe–Fe  9.24–9.41     32            not determined
Fe–Fe  9.45–9.63     5             not determined
Fe–Fe  9.72–9.92     11            not determined
Fe–Fe  9.92–9.97     4             not determined




Classical Monte Carlo on the fitted couplings, without anisotropy, polymorph S8. Those that aren't determined keep the damped fit's own values. The order parameter m is the root of the spins' share in their strongest wavevector, and the other columns are the largest cell's. χ is from the net moment's mean square with nothing subtracted, so in a cell with a net moment it grows with the cell
T (K)  m, 480 spins  m, 672 spins  m, 3840 spins  C (k_B a spin)  χ (μB/T a spin)  net moment / saturation  wavevector
5.81   0.821         0.891         0.886          1.10            1.85e+03         0.885                    0 0 0
7.71   0.867         0.838         0.758          1.07            1.02e+03         0.757                    0 0 0
10     0.817         0.794         0.756          1.08            784              0.755                    0 0 0
12.7   0.788         0.719         0.686          0.97            498              0.673                    0 0 0
16.8   0.657         0.697         0.661          1.16            356              0.659                    0 0 0
20.8   0.647         0.716         0.530          1.06            79.8             0.341                    0 0.25 0
27.6   0.597         0.570         0.449          1.18            91.5             0.424                    0 0 0
36.6   0.435         0.412         0.222          1.45            7.43             0.131                    0 0.25 0
48.5   0.322         0.292         0.145          0.99            0.801            0.050                    0 0.25 0
60     0.309         0.272         0.128          0.67            0.364            0.037                    0 0.25 0
77     0.294         0.257         0.118          0.46            0.172            0.029                    0 0.25 0.25

Peaks in that Monte Carlo, polymorph S8
spins  peak of m's variance (K)  maximum of smoothed C (K)  its height (k_B a spin)
480    6.26                      34.1                       1.52
672    11.54                     34.1                       1.59
3840   18.9                      34.1                       1.72
peak of m's variance for 8 sets of couplings drawn from the fit's errors, each cooled through half as many temperatures, 480 spins (K): 13.53, 27.16, 12.48, 36.55, 35.2, 20.09, 12.36, 27.44
their standard deviation (K): 9.94
m at the lowest temperature (2 K), from the smallest cell to the largest: 0.965, 0.971, 0.958
the largest cell's strongest wavevector at the 29 temperatures below the peak: 0 0 0 at 27; 0 0.25 0 at 2
its highest m there: 0.958

The lowest order after its own relaxation in r²SCAN+U+D4, polymorph S8
state         atoms  volume (Å³ an atom)  space group  E (eV)         gap (eV)  moments (μB)
lowest order  60     11.942               Cm           -164912.56939  0.0       O |m| 0.16 to 0.31 Fe |m| 3.49 to 4.06



Our DFT code, the lowest of the runs with spin–orbit coupling, polymorph S8. Fully relativistic potentials give this energy a zero of its own.
  R²SCAN+U gives a shell that isn't half full too little orbital moment, in an f shell by several times, so its orbital and total
  moments here are unreliable
Magnetization: |M| = 58.4691 μB,  M = (+41.3438, +41.3440, +0.0021) μB
E sigma→0 (E₀):  -164871.083604 eV
--- Hubbard shell moments (per corrected site; Tr N in electrons; μ in μ_B) ---
  shell 0 (Fe): Tr N=5.7153  μ_S=(+3.0026, +3.0026, +0.0000)  μ_L=(+0.0098, +0.0091, -0.0001)  μ=(+3.0124, +3.0117, -0.0001)
  shell 1 (Fe): Tr N=5.7229  μ_S=(+2.9945, +2.9945, -0.0001)  μ_L=(+0.0100, +0.0087, +0.0000)  μ=(+3.0045, +3.0032, -0.0000)
  shell 2 (Fe): Tr N=5.7190  μ_S=(+3.0005, +3.0005, +0.0000)  μ_L=(+0.0096, +0.0090, -0.0001)  μ=(+3.0101, +3.0095, -0.0001)
  shell 3 (Fe): Tr N=6.2223  μ_S=(+2.6491, +2.6492, +0.0002)  μ_L=(+0.0218, +0.0327, +0.0058)  μ=(+2.6710, +2.6820, +0.0060)
  shell 4 (Fe): Tr N=5.7226  μ_S=(+2.9982, +2.9982, +0.0000)  μ_L=(+0.0092, +0.0090, +0.0002)  μ=(+3.0073, +3.0072, +0.0002)
  (the other shells' lines are left out)

On the structure relaxed in HSE06+D4, polymorph S8 (60 atoms, Cm, 10.85 Å³ an atom). The gaps are between the points of a coarse k-mesh, and so are upper limits
method and order        E (eV)         gap (eV)  net moment (μB)  moments (μB)
HSE06+D4, lowest order  -164704.31001  0.0       16.0             O |m| 0.01 to 0.21 Fe |m| 0.91 to 4.02
runs in which some moments turned over or changed size, to under a third, and which so ended in another state than they started in: that relaxation

The lowest order's own cell after that relaxation, and its moments over 0.3 μB, polymorph S8. Some moments turned over or were lost in that relaxation, so this is no longer the lowest order
a =  -0.0005  -2.9073   0.0000  (Å; length 2.907)
b = -15.1220   1.4512  -0.2172  (Å; length 15.193)
c =   3.3713   0.0008 -14.7595  (Å; length 15.140)
element  fractional position   moment (μB)
Fe       0.9440 0.8883 0.6099  +4.02
Fe       0.1204 0.2424 0.9050  +0.92
Fe       0.4473 0.8950 0.7818  +0.93
Fe       0.1237 0.2487 0.5740  +0.93
Fe       0.9522 0.9046 0.9500  +0.91
Fe       0.6210 0.2434 0.7387  +0.92
Fe       0.4526 0.9055 0.1147  +0.92
Fe       0.6261 0.2534 0.4100  +0.93
Fe       0.9490 0.8984 0.2773  +0.93
Fe       0.6222 0.2458 0.0725  +0.92
Fe       0.4453 0.8911 0.4410  +0.94
Fe       0.1258 0.2530 0.2415  +0.93

Our DFT code, HSE06+D4, polymorph S8: the lowest order once more, with slower mixing, since none of the final hybrid runs ended in it. It is on the structure that r²SCAN+U+D4 relaxed, at 500 eV and on a 4×1×1 k-mesh
Crystal: 60 atoms, lattice volume = 716.517 Å³
Magnetization: 58.5000 μB (365.2500 up, 306.7500 down)
Absolute magnetization: 59.6479 μB (∫|ρ↑−ρ↓|, with the PAW one-centre terms)
E sigma→0 (E₀):  -164714.048825 eV
gap on that mesh (eV): 0.000
element  moment in r²SCAN+U (μB)  in HSE06 (μB)
O        +0.30                    +0.33
O        +0.28                    +0.31
O        +0.30                    +0.33
O        +0.30                    +0.33
O        +0.28                    +0.31
O        +0.26                    +0.30
O        +0.31                    +0.33
O        +0.29                    +0.33
O        +0.29                    +0.31
O        +0.29                    +0.32
O        +0.30                    +0.33
Fe       +4.06                    +4.05
Fe       +4.03                    +4.02
Fe       +4.06                    +4.05
Fe       +3.49                    +3.54
Fe       +4.04                    +4.03
Fe       +4.03                    +4.01
Fe       +4.05                    +4.04
Fe       +3.99                    +3.96
Fe       +4.05                    +4.05
Fe       +4.04                    +4.04
Fe       +4.05                    +4.05
Fe       +4.04                    +4.04
this energy is below that of the earlier row "HSE06+D4, lowest order", so that run had converged to an excited state, and isn't the hybrid's ground state

Starting structure, polymorph S9, from a relaxation in r²SCAN+rVV10 that didn't meet its tolerances
atoms  volume (Å³ an atom)
60     11.417

Our DFT code, linear response in r²SCAN+U, polymorph S9, in a first state, with U in = Fe 4.0 eV, cell repeated 1×1×1
Crystal: 60 atoms, lattice volume = 685.011 Å³
Fe (atom 36 and its equivalents): n₀ = 5.7693, χ₀ = -0.2707 eV⁻¹, χ = -0.1180 eV⁻¹, U = 4.776 eV
Fe (atom 37 and its equivalents): n₀ = 5.7508, χ₀ = -0.1975 eV⁻¹, χ = -0.1080 eV⁻¹, U = 4.194 eV
Fe (atom 38 and its equivalents): n₀ = 5.8003, χ₀ = -0.7895 eV⁻¹, χ = -0.1476 eV⁻¹, U = 5.559 eV
Fe (atom 39 and its equivalents): n₀ = 5.7504, χ₀ = -0.2176 eV⁻¹, χ = -0.1124 eV⁻¹, U = 4.293 eV
Fe (atom 40 and its equivalents): n₀ = 5.8282, χ₀ = -0.6163 eV⁻¹, χ = -0.1420 eV⁻¹, U = 5.468 eV
Fe (atom 41 and its equivalents): n₀ = 5.7587, χ₀ = -0.2207 eV⁻¹, χ = -0.1125 eV⁻¹, U = 4.356 eV
Fe (atom 42 and its equivalents): n₀ = 5.7452, χ₀ = -0.2112 eV⁻¹, χ = -0.1117 eV⁻¹, U = 4.217 eV
Fe (atom 43 and its equivalents): n₀ = 5.8542, χ₀ = -0.1832 eV⁻¹, χ = -0.1041 eV⁻¹, U = 4.135 eV
(the other sites' lines are left out, though they count in each element's mean)

Our DFT code, linear response in r²SCAN+U, polymorph S9, in the lowest state of the search below, with U in = Fe 4.5 eV, cell repeated 1×1×1
Crystal: 60 atoms, lattice volume = 685.011 Å³
Fe (atom 36 and its equivalents): n₀ = 5.7496, χ₀ = -0.2118 eV⁻¹, χ = -0.1113 eV⁻¹, U = 4.256 eV
Fe (atom 37 and its equivalents): n₀ = 5.7351, χ₀ = -0.1898 eV⁻¹, χ = -0.1062 eV⁻¹, U = 4.149 eV
Fe (atom 38 and its equivalents): n₀ = 5.8425, χ₀ = -0.1717 eV⁻¹, χ = -0.1013 eV⁻¹, U = 4.026 eV
Fe (atom 39 and its equivalents): n₀ = 5.7345, χ₀ = -0.2077 eV⁻¹, χ = -0.1103 eV⁻¹, U = 4.248 eV
Fe (atom 40 and its equivalents): n₀ = 5.7375, χ₀ = -0.2070 eV⁻¹, χ = -0.1104 eV⁻¹, U = 4.213 eV
Fe (atom 41 and its equivalents): n₀ = 5.7424, χ₀ = -0.2113 eV⁻¹, χ = -0.1105 eV⁻¹, U = 4.313 eV
Fe (atom 42 and its equivalents): n₀ = 5.7287, χ₀ = -0.1971 eV⁻¹, χ = -0.1078 eV⁻¹, U = 4.200 eV
Fe (atom 43 and its equivalents): n₀ = 5.8431, χ₀ = -0.1699 eV⁻¹, χ = -0.1009 eV⁻¹, U = 4.015 eV
(the other sites' lines are left out, though they count in each element's mean)



Occupation-matrix control in r²SCAN+U, polymorph S9, Fe with 6 electrons: 9 of 9 starts converged (the shell has 5 high-spin fillings), and the lowest 9 are listed
start                         above lowest (eV an ion)  gap (eV)  moments (μB)
↑ z2 xz yz x2-y2 xy, ↓ x2-y2  0.0000                    0.00      O |m| 0.23 to 0.29 Fe |m| 3.92 to 4.06
↑ z2 xz yz x2-y2 xy, ↓ z2     0.0069                    0.00      O |m| 0.23 to 0.29 Fe |m| 3.94 to 4.06
↑ z2 xz yz x2-y2 xy, ↓ xy     0.3259                    0.00      O |m| 0.00 to 0.31 Fe |m| 2.92 to 4.05
↑ z2 xz yz x2-y2 xy, ↓ yz     0.7781                    0.00      O |m| 0.05 to 0.16 Fe |m| 2.79 to 3.22
↑ z2 xz yz x2-y2 xy, ↓ xz     0.7782                    0.00      O |m| 0.05 to 0.16 Fe |m| 2.79 to 3.22
↑ z2 xz xy, ↓ z2 xz xy        1.2928                    0.00      O |m| 0.05 to 0.16 Fe |m| 0.31 to 1.46
↑ z2 xz yz xy, ↓ xz xy        1.2930                    0.00      O |m| 0.06 to 0.16 Fe |m| 0.97 to 1.46
↑ z2 xz yz xy, ↓ yz xy        1.2930                    0.00      O |m| 0.06 to 0.16 Fe |m| 0.97 to 1.45
↑ xz yz xy, ↓ xz yz xy        1.3104                    0.00      O |m| 0.00 to 0.18 Fe |m| 0.05 to 2.76

Our DFT code, U-ramping in r²SCAN+U, polymorph S9 (some columns)
ramp step   1: up U = 0.0000 eV  F+E_penalty+E_count = -164924.66596884 eV  (n_scf = 55, accepted)
ramp step   2: up U = 0.2500 eV  F+E_penalty+E_count = -164923.54463010 eV  (n_scf = 21, accepted)
ramp step   3: up U = 0.5000 eV  F+E_penalty+E_count = -164922.43446045 eV  (n_scf = 20, accepted)
ramp step   4: up U = 1.0000 eV  F+E_penalty+E_count = -164920.24641078 eV  (n_scf = 28, accepted)
ramp step   5: up U = 1.5000 eV  F+E_penalty+E_count = -164918.10095762 eV  (n_scf = 32, accepted)
ramp step   6: up U = 2.2500 eV  F+E_penalty+E_count = -164914.96436936 eV  (n_scf = 78, accepted)
ramp step   7: up U = 3.0000 eV  F+E_penalty+E_count = -164911.93598040 eV  (n_scf = 23, accepted)
ramp step   8: up U = 3.7500 eV  F+E_penalty+E_count = -164909.00276202 eV  (n_scf = 21, accepted)
ramp step   9: up U = 4.5000 eV  F+E_penalty+E_count = -164906.15695021 eV  (n_scf = 22, accepted)

The routes to the ground state at that U, polymorph S9. Each is named for its start, which the run is free to leave. The fillings tried have the nominal charge's count of electrons, or one within an electron of it. Where none of them beat the state that the search began with, an element's lowest filling is that state's
route                          E (eV)         gap (eV)  moments (μB)
lowest of all                  -164906.15352  0.0       O |m| 0.23 to 0.29 Fe |m| 3.92 to 4.06
each element's lowest filling  -164906.12834  0.0       O |m| 0.23 to 0.29 Fe |m| 3.92 to 4.06
Our code's search              -164906.15352  0.0       O |m| 0.23 to 0.29 Fe |m| 3.92 to 4.06
U-ramping                      -164906.15334  0.0       O |m| 0.23 to 0.29 Fe |m| 3.90 to 4.06

Unlike fillings after relaxation of the cell and atoms in r²SCAN+U+D4, polymorph S9. The spin orders are calculated on filling 1
state      atoms  volume (Å³ an atom)  space group  E (eV)         gap (eV)  moments (μB)
filling 1  60     11.781               P1           -164912.43897  0.0       O |m| 0.12 to 0.30 Fe |m| 3.43 to 4.06
filling 2  60     10.945               Cm           -164897.93827  0.0       Fe |m| 0.00 to 1.01

The same in HSE06+D4, polymorph S9
state      E (eV)         gap (eV)  moments (μB)
filling 1  -164697.01903  0.0       Fe |m| 0.01 to 2.70
filling 2  -164701.90621  0.0       Fe |m| 0.01 to 0.96

The primitive cell to which the supercells and wavevectors below refer, and its spins, polymorph S9
a =   0.0034  -3.0201  -0.0091  (Å; length 3.020)
b = -14.6907   1.5269  -0.0050  (Å; length 14.770)
c =   0.7386  -0.0484 -15.9334  (Å; length 15.951)
element  fractional position   moment (μB)
Fe       0.0678 0.1283 0.6717  +4.04
Fe       0.3889 0.7758 0.3784  +4.05
Fe       0.5634 0.1287 0.8379  +4.06
Fe       0.3881 0.7615 0.0447  +4.03
Fe       0.0596 0.1263 0.0041  +4.04
Fe       0.8896 0.7717 0.2127  +4.04
Fe       0.5577 0.1269 0.1702  +4.04
Fe       0.8800 0.7587 0.8806  +3.47
Fe       0.0632 0.1263 0.3371  +3.43
Fe       0.8828 0.7714 0.5443  +4.05
Fe       0.5696 0.1263 0.5059  +4.02
Fe       0.3753 0.7641 0.7125  +4.00

Collinear spin orders in r²SCAN+U, polymorph S9: the lowest 14 of 35, each against parallel spins in its own supercell (rows of the matrix on the primitive cell)
supercell    spins                     above parallel (meV a primitive cell)  gap (eV)
100/010/001  udddddddduuu              -8.600                                 0.00
100/010/001  uuududddduuu              -5.345                                 0.00
100/010/001  udududududud              -2.365                                 0.00
100/010/001  uduuuduuudud              -0.783                                 0.00
100/010/001  uduuuududduu              6.334                                  0.00
100/020/001  ddddddddududdddddddddddd  10.121                                 0.00
100/010/001  uuuduuuduuud              11.472                                 0.00
100/010/001  udduddduduuu              14.146                                 0.00
100/010/001  uuuududdddud              17.292                                 0.00
100/010/001  uduududdddud              19.550                                 0.00
100/010/001  uddudduuudud              20.100                                 0.00
100/010/001  udududuudddd              22.192                                 0.00
100/010/001  uududuuuuuuu              22.824                                 0.00
100/010/001  uududdduduud              24.543                                 0.00






Classical Monte Carlo on the fitted couplings, without anisotropy, polymorph S9. Those that aren't determined keep the damped fit's own values. The order parameter m is the root of the spins' share in their strongest wavevector, and the other columns are the largest cell's. χ is from the net moment's mean square with nothing subtracted, so in a cell with a net moment it grows with the cell
T (K)  m, 480 spins  m, 672 spins  m, 3840 spins  C (k_B a spin)  χ (μB/T a spin)  net moment / saturation  wavevector
6.07   0.724         0.821         0.607          1.09            0.381            0.012                    0 0.25 0
8.06   0.774         0.725         0.579          0.80            0.375            0.014                    0 0.25 0
10     0.753         0.729         0.584          1.04            0.404            0.016                    0 0.25 0
13.2   0.654         0.644         0.657          1.07            0.407            0.018                    0 0.25 0
17.5   0.623         0.613         0.455          1.24            0.394            0.021                    0 0.25 0
21.7   0.567         0.547         0.359          1.55            0.466            0.026                    0 0.25 0
28.8   0.386         0.356         0.191          1.28            0.506            0.031                    0 0.25 0
38.2   0.331         0.297         0.143          1.06            0.328            0.028                    0 0 0.25
50     0.311         0.271         0.125          0.65            0.206            0.025                    0 0.25 0.5

Peaks in that Monte Carlo, polymorph S9
spins  peak of m's variance (K)  maximum of smoothed C (K)  its height (k_B a spin)
480    3.64                      26.8                       1.53
672    8.19                      26.8                       1.50
3840   20.21                     21.7                       1.42
peak of m's variance for 8 sets of couplings drawn from the fit's errors, each cooled through half as many temperatures, 480 spins (K): 8.61, 5.66, 8.96, 30.0, 19.23, 13.88, 3.86, 28.15
their standard deviation (K): 10.04
m at the lowest temperature (1.96 K), from the smallest cell to the largest: 0.923, 0.755, 0.831
the largest cell's strongest wavevector at the 37 temperatures below the peak: 0 0.25 0 at 22; 0 0 0 at 12; 0 0.5 0 at 3
its highest m there: 0.831
changes of that wavevector where m > 0.7: 2.79–2.99 K, [0.0, 0.0, 0.0] to [0.0, 0.25, 0.0]; 4.91–5.27 K, [0.0, 0.25, 0.0] to [0.0, 0.0, 0.0]

The lowest order after its own relaxation in r²SCAN+U+D4, polymorph S9
state         atoms  volume (Å³ an atom)  space group  E (eV)         gap (eV)  moments (μB)
lowest order  60     11.781               P1           -164912.44295  0.0       O |m| 0.05 to 0.30 Fe |m| 3.41 to 4.06


Our DFT code, the lowest of the runs with spin–orbit coupling, polymorph S9. Fully relativistic potentials give this energy a zero of its own.
Magnetization: |M| = 17.4914 μB,  M = (-12.3677, -12.3689, -0.0040) μB
E sigma→0 (E₀):  -164870.723080 eV
--- Hubbard shell moments (per corrected site; Tr N in electrons; μ in μ_B) ---
  shell 0 (Fe): Tr N=5.7218  μ_S=(+2.9950, +2.9949, -0.0000)  μ_L=(+0.0101, +0.0091, +0.0001)  μ=(+3.0051, +3.0041, +0.0001)
  shell 1 (Fe): Tr N=5.7146  μ_S=(-2.9976, -2.9975, +0.0000)  μ_L=(-0.0101, -0.0087, -0.0002)  μ=(-3.0077, -3.0062, -0.0002)
  shell 2 (Fe): Tr N=5.7121  μ_S=(-3.0031, -3.0031, -0.0000)  μ_L=(-0.0094, -0.0091, -0.0000)  μ=(-3.0124, -3.0121, -0.0000)
  shell 3 (Fe): Tr N=5.7207  μ_S=(-2.9965, -2.9965, -0.0000)  μ_L=(-0.0097, -0.0094, +0.0002)  μ=(-3.0062, -3.0059, +0.0002)
  shell 4 (Fe): Tr N=5.7189  μ_S=(-2.9995, -2.9995, +0.0000)  μ_L=(-0.0093, -0.0089, +0.0001)  μ=(-3.0088, -3.0084, +0.0001)
  (the other shells' lines are left out)



On the structure relaxed in HSE06+D4, polymorph S9 (60 atoms, P1, 11.306 Å³ an atom). The gaps are between the points of a coarse k-mesh, and so are upper limits
method and order          E (eV)         gap (eV)  net moment (μB)  moments (μB)
HSE06+D4, lowest order    -164700.24327  0.0       -4.5             Fe |m| 0.02 to 2.77
HSE06+D4, parallel spins  -164705.12578  0.0       28.5             O |m| 0.02 to 0.30 Fe |m| 0.93 to 4.02
runs in which some moments turned over or changed size, to under a third, and which so ended in another state than they started in: that relaxation; the first row; the second row
runs in which an ion fell to a lower spin than it had in that relaxation, so that their energies don't compare spin orders: the first row; the second row


Our DFT code, HSE06+D4, polymorph S9: the lowest order once more, with slower mixing, since none of the final hybrid runs ended in it. It is on the structure that r²SCAN+U+D4 relaxed, at 500 eV and on a 4×1×1 k-mesh
Crystal: 60 atoms, lattice volume = 706.880 Å³
Magnetization: -17.5003 μB (327.2498 up, 344.7502 down)
Absolute magnetization: 57.2786 μB (∫|ρ↑−ρ↓|, with the PAW one-centre terms)
E sigma→0 (E₀):  -164713.530834 eV
gap on that mesh (eV): 0.000
element  moment in r²SCAN+U (μB)  in HSE06 (μB)
O        -0.29                    -0.32
O        -0.29                    -0.32
O        +0.28                    +0.31
O        -0.28                    -0.31
O        +0.27                    +0.31
O        -0.30                    -0.33
Fe       +4.03                    +4.02
Fe       -4.04                    -4.03
Fe       -4.06                    -4.04
Fe       -4.03                    -4.01
Fe       -4.04                    -4.03
Fe       -4.04                    -4.03
Fe       -4.04                    -4.02
Fe       -3.44                    -3.45
Fe       -3.41                    -3.40
Fe       +4.04                    +4.04
Fe       +4.01                    +3.99
Fe       +3.98                    +3.97
this energy is below that of the earlier row "HSE06+D4, lowest order", so that run had converged to an excited state, and isn't the hybrid's ground state
